# Local structure and the atoms' vibrations: Ge2Bi3Sb3F32, polymorph S8

The nominal charges in Ge2Bi3Sb3F32 are Ge +4, Bi +3, Sb +5 and F -1.

Local structure and the atoms' vibrations of polymorph S8: near contacts, from the learned potential's harmonic phonons
| Pair | Contacts in the primitive cell | Mean length (Å) | Static variance (Å²) | Thermal σ² at 20 K (Å²) | At 300 K | Range of lengths (Å) | Range of σ² at 300 K |
| --- | --- | --- | --- | --- | --- | --- | --- |
| Ge–F | 12 | 1.799 | 0.0033 | 0.0021 | 0.0029 | 1.702 to 1.914 | 0.0016 to 0.0053 |
| Sb–F | 18 | 1.883 | 0.0013 | 0.0017 | 0.0019 | 1.832 to 1.937 | 0.0015 to 0.0024 |
| Bi–F | 26 | 2.403 | 0.0241 | 0.0036 | 0.0106 | 2.174 to 2.738 | 0.0051 to 0.0281 |

The atoms' vibrations in S8, where β is the reduced partition function ratio for a nominal isotope one unit heavier than the element's mean mass
| Element | Kinetic energy at 300 K (meV) | Mean force constant (N/m) | 1000 ln β per mass unit at 300 K | At 600 K |
| --- | --- | --- | --- | --- |
| F | 48.59 | 164 | 18.98 | 5.12 |
| Ge | 48.50 | 627 | 5.11 | 1.39 |
| Sb | 46.62 | 858 | 2.47 | 0.68 |
| Bi | 40.04 | 216 | 0.23 | 0.06 |

Limits and warnings
The motion is harmonic, so the peaks are symmetric. These values have no error bar of their own.
With the force constants interpolated between the supercell's own wave vectors, S8 has imaginary modes down to 0.24i THz, which are left out of any sum that meets them. At q = (0, 1/8, 1/8) in the conventional cell's reciprocal axes, interpolation gives 0.24i THz, and a supercell that holds that wave vector gives 0.25 THz. So that mode is an artefact of the interpolation.
In S8 48% of the rms force at 600 K isn't harmonic, so its values at that temperature and above are rough.
No separate long-range electric term is added to the phonons, so the splitting of longitudinal from transverse optical modes is missing at Γ and rough near it.

Wall time and hardware
The phonons, the pair distributions and the neutron spectra together, in the learned potential, for S8 (40 atoms in the cell): 75 s on one H100 and 20 CPU cores, both shared with up to five other calculations.
